# Thermodynamic integration for S1: Mg5Sb4S2O9

Its self-consistent runs, the preliminary ones and those for corrections included. Energies and band edges depend on the cutoff and k-points, and different programs and functionals share no zero
| Program | Functional | Cutoff (eV) | Cell | Å³/atom | k-points | Energy (eV) | Pressure (GPa) | Largest force (eV/Å) |
| --- | --- | --- | --- | --- | --- | --- | --- | --- |
| VASP | r2scan+rvv10 | 600 | Mg10Sb8O18S4 | 16.155 | 10 | −458.05185 | −0.107 | 0.0423 |
| VASP | r2scan+rvv10 | 600 | Mg20Sb16O36S8 | 16.765 | 3 | −902.14522 | −2.242 | 3.6739 |
| VASP | r2scan+rvv10 | 600 | Mg20Sb16O36S8 | 17.925 | 3 | −890.30303 | −3.062 | 5.7491 |
| VASP | r2scan+rvv10 | 600 | Mg10Sb8O18S4 | 21.738 | 4 | −424.14020 | −1.019 | 6.3367 |
| VASP | r2scan+rvv10 | 600 | Mg20Sb16O36S8 | 16.474 | 3 | −911.30086 | 0.155 | 2.5964 |
| VASP | r2scan+rvv10 | 600 | Mg20Sb16O36S8 | 20.683 | 3 | −847.30143 | −1.782 | 5.2716 |
| VASP | r2scan+rvv10 | 600 | Mg20Sb16O36S8 | 20.157 | 3 | −861.05959 | −2.702 | 6.4377 |
| VASP | r2scan+rvv10 | 600 | Mg10Sb8O18S4 | 16.906 | 4 | −445.40167 | −2.865 | 4.7764 |
| VASP | r2scan+rvv10 | 600 | Mg20Sb16O36S8 | 17.140 | 3 | −903.37224 | −2.545 | 4.1420 |
| VASP | r2scan+rvv10 | 600 | Mg20Sb16O36S8 | 19.425 | 3 | −860.94763 | −0.498 | 10.0249 |
| VASP | r2scan+rvv10 | 600 | Mg20Sb16O36S8 | 17.027 | 3 | −903.40868 | −1.348 | 4.7412 |
| VASP | r2scan+rvv10 | 600 | Mg10Sb8O18S4 | 16.857 | 4 | −455.27675 | −2.110 | 2.2239 |
| VASP | r2scan+rvv10 | 600 | Mg20Sb16O36S8 | 16.307 | 3 | −904.50869 | 0.707 | 4.9520 |
| VASP | r2scan+rvv10 | 600 | Mg20Sb16O36S8 | 20.492 | 3 | −861.53263 | −5.546 | 5.3946 |
